# A search for the first reaction for F1-1: Cs8Na8LiGaCuAgCl20

Its self-consistent runs, the preliminary ones and those for corrections included. Energies and band edges depend on the cutoff and k-points, and different programs and functionals share no zero
| Program | Functional | Cutoff (eV) | Cell | Å³/atom | k-points | Energy (eV) | Pressure (GPa) | Largest force (eV/Å) |
| --- | --- | --- | --- | --- | --- | --- | --- | --- |
| VASP | r2scan+rvv10 (spin) | 500 | Cs1Cl1 | 35.569 | 10 | −36.63192 |  | 0.0000 |
| VASP | r2scan+rvv10 | 600 | Cs1Cl1 | 34.076 | 8 | −36.64031 | 0.041 | 0.0000 |
| VASP | r2scan+rvv10 | 600 | Cs1Cl1 | 34.076 | 20 | −36.64027 | 0.075 | 0.0000 |
| VASP | r2scan+rvv10 (spin) | 500 | Na1Cl1 | 21.943 | 10 | −13.30872 |  | 0.0000 |
| VASP | r2scan+rvv10 | 600 | Na1Cl1 | 21.407 | 8 | −13.31157 | 0.001 | 0.0000 |
| VASP | r2scan+rvv10 | 600 | Na1Cl1 | 21.407 | 22 | −13.31332 | 0.087 | 0.0000 |
| VASP | r2scan+rvv10 (spin) | 500 | Cs4Ga4Cl16 | 33.200 | 5 | −284.42025 |  | 0.0176 |
| VASP | r2scan+rvv10 | 600 | Cs4Ga4Cl16 | 31.429 | 5 | −284.55885 | −0.006 | 0.0073 |
| VASP | r2scan+rvv10 | 600 | Cs4Ga4Cl16 | 31.429 | 12 | −284.55941 | 0.045 | 0.0069 |
| VASP | r2scan+rvv10 (spin) | 500 | Cs3Li2Cl5 | 29.468 | 11 | −137.96952 |  | 0.0255 |
| VASP | r2scan+rvv10 | 600 | Cs3Li2Cl5 | 28.452 | 7 | −138.00820 | 0.024 | 0.0120 |
| VASP | r2scan+rvv10 | 600 | Cs3Li2Cl5 | 28.452 | 31 | −138.00931 | 0.047 | 0.0098 |
| VASP | r2scan+rvv10 (spin) | 500 | Cu2O2 | 10.677 | 42 | −35.73753 |  | 0.0055 |
| VASP | r2scan+rvv10 (spin) | 600 | Cu2O2 | 10.638 | 57 | −35.72753 | −0.049 | 0.0028 |
| VASP | r2scan+rvv10 | 500 | Cu2O2 | 10.638 | 86 | −35.61277 |  | 0.0047 |
| VASP | r2scan+rvv10 (spin) | 500 | Cu2O2 | 10.638 | 86 | −35.73979 |  | 0.0046 |
| VASP | r2scan+rvv10 (spin) | 500 | Cu2O2 | 10.638 | 86 | −35.78829 |  | 0.0045 |
| VASP | r2scan+rvv10 (spin) | 500 | Cu4O4 | 10.638 | 48 | −71.57899 |  | 0.0021 |
| VASP | r2scan+rvv10 (spin) | 500 | Cu4O4 | 10.638 | 48 | −71.57279 |  | 0.0023 |
| VASP | r2scan+rvv10 (spin) | 500 | Cu4O4 | 10.638 | 50 | −71.60525 |  | 0.1669 |
| VASP | r2scan+rvv10 (spin) | 500 | Cu2O2 | 10.638 | 95 | −35.73916 |  | 0.0037 |
| VASP | r2scan+rvv10 (spin) | 500 | Cu8O8 | 10.638 | 24 | −143.19532 |  | 0.0030 |
| VASP | r2scan+rvv10 (spin) | 500 | Cu4O4 | 10.638 | 44 | −71.63943 |  | 0.0031 |
| VASP | r2scan+rvv10 (spin) | 500 | Cu2O2 | 10.638 | 88 | −35.73871 |  | 0.0046 |
| VASP | r2scan+rvv10 (spin) | 600 | Cu4O4 | 10.656 | 21 | −71.61366 | 0.118 | 0.0061 |
| VASP | r2scan+rvv10 | 600 | Cu2O2 | 10.624 | 57 | −35.60777 | −0.077 | 0.0116 |
| VASP | r2scan+rvv10 (spin) | 600 | Cu4O4 | 10.656 | 58 | −71.61346 | −0.019 | 0.0073 |
| VASP | r2scan+rvv10 | 600 | Cu2O2 | 10.624 | 728 | −35.60752 | −0.065 | 0.0120 |
| VASP | r2scan+rvv10 (spin) | 500 | Cs2Ag2Cl6 | 28.007 | 5 | −138.27713 |  | 0.0705 |
| VASP | r2scan+rvv10 (spin) | 600 | Cs2Ag2Cl6 | 27.250 | 6 | −138.37473 | 0.020 | 0.0243 |
| VASP | r2scan+rvv10 (spin) | 600 | Cs2Ag2Cl6 | 27.250 | 6 | −138.37474 | 0.013 | 0.0248 |
| VASP | r2scan+rvv10 (spin) | 500 | Cs2Ag2Cl6 | 27.250 | 12 | −138.37189 |  | 0.1024 |
| VASP | r2scan+rvv10 | 500 | Cs2Ag2Cl6 | 27.250 | 12 | −138.37066 |  | 0.1019 |
| VASP | r2scan+rvv10 | 600 | Cs2Ag2Cl6 | 27.250 | 27 | −138.43177 | 0.033 | 0.1343 |
| VASP | r2scan+rvv10 | 600 | Cs2Ag2Cl6 | 26.814 | 27 | −138.45808 | 0.074 | 0.0176 |
| VASP | r2scan+rvv10 (spin) | 500 | Cl8Cu2Cs4 | 30.850 | 7 | −196.02978 |  | 0.1201 |
| VASP | r2scan+rvv10 (spin) | 600 | Cl8Cu2Cs4 | 30.454 | 7 | −196.03974 | 0.007 | 0.0105 |
| VASP | r2scan+rvv10 (spin) | 600 | Cl8Cu2Cs4 | 30.454 | 17 | −196.04416 | 0.055 | 0.0115 |
| VASP | r2scan+rvv10 | 500 | Cl8Cu2Cs4 | 30.454 | 8 | −195.44902 |  | 0.0895 |
| VASP | r2scan+rvv10 (spin) | 500 | Cl8Cu2Cs4 | 30.454 | 8 | −196.04385 |  | 0.0115 |
| VASP | r2scan+rvv10 (spin) | 500 | Cl8Cu2Cs4 | 30.454 | 8 | −196.00700 |  | 0.0435 |
| VASP | r2scan+rvv10 (spin) | 500 | Cl16Cu4Cs8 | 30.454 | 6 | −392.08666 |  | 0.0097 |
| VASP | r2scan+rvv10 (spin) | 500 | Cl8Cu2Cs4 | 30.454 | 10 | −196.04369 |  | 0.0115 |
| VASP | r2scan+rvv10 (spin) | 600 | Cl8Cu2Cs4 | 30.454 | 16 | −196.04416 | 0.055 | 0.0115 |
| VASP | r2scan+rvv10 (spin) | 500 | Cs4Ag3Cl10 | 29.156 | 6 | −244.15352 |  | 0.1120 |
| VASP | r2scan+rvv10 | 600 | Cs4Ag3Cl10 | 28.481 | 6 | −244.26390 | −0.007 | 0.0070 |
| VASP | r2scan+rvv10 (spin) | 500 | Cs4Ag3Cl10 | 28.481 | 6 | −244.18408 |  | 0.0072 |
| VASP | r2scan+rvv10 | 500 | Cs4Ag3Cl10 | 28.481 | 6 | −244.18264 |  | 0.0062 |
| VASP | r2scan+rvv10 | 600 | Cs4Ag3Cl10 | 28.481 | 21 | −244.18859 | 0.083 | 0.0327 |
| VASP | r2scan+rvv10 (spin) | 500 | Cs4Li4Cl8 | 29.971 | 6 | −202.62804 |  | 0.0384 |
| VASP | r2scan+rvv10 | 600 | Cs4Li4Cl8 | 28.847 | 6 | −202.69002 | 0.037 | 0.0161 |
| VASP | r2scan+rvv10 | 600 | Cs4Li4Cl8 | 28.847 | 16 | −202.69033 | 0.059 | 0.0146 |
| VASP | r2scan+rvv10 (spin) | 500 | Cs2Cu1Ag1Cl6 | 27.432 | 5 | −130.42128 |  | 0.1074 |
| VASP | r2scan+rvv10 (spin) | 600 | Cs2Cu1Ag1Cl6 | 26.264 | 6 | −130.54266 | 0.032 | 0.0038 |
| VASP | r2scan+rvv10 (spin) | 600 | Cs2Cu1Ag1Cl6 | 26.255 | 6 | −130.54264 | 0.039 | 0.0033 |
| VASP | r2scan+rvv10 (spin) | 500 | Cs2Cu1Ag1Cl6 | 26.264 | 12 | −130.54406 |  | 0.0627 |
| VASP | r2scan+rvv10 | 500 | Cs2Cu1Ag1Cl6 | 26.264 | 12 | −130.54362 |  | 0.0497 |
| VASP | r2scan+rvv10 | 600 | Cs2Cu1Ag1Cl6 | 26.264 | 27 | −130.57354 | 0.012 | 0.0663 |
